# A shear to the peak of the stress for S2: TlPPo3

Its self-consistent runs, the preliminary ones and those for corrections included. Energies and band edges depend on the program, functional, cutoff and k-points
| Program | Functional | Cutoff (eV) | Cell | Å³/atom | k-points | Energy (eV) | Pressure (GPa) | Largest force (eV/Å) |
| --- | --- | --- | --- | --- | --- | --- | --- | --- |
| Our DFT code | r2scan+rvv10 | 500 | Tl8P8Po24 | 34.294 | 19 | −503358.79270 | −0.962 | 0.0081 |
| Our DFT code | r2scan+rvv10 | 500 | Tl8P8Po24 | 34.174 | 19 | −503358.73245 | −0.009 | 0.0045 |
| Our DFT code | r2scan+rvv10 | 500 | Tl8P8Po24 | 34.197 | 38 | −503358.75510 | 0.000 | 0.0048 |
| Our DFT code | r2scan+rvv10 | 500 | Tl8P8Po24 | 34.197 | 31 | −503358.73098 | 0.011 | 0.0016 |
| Our DFT code | r2scan+rvv10 | 500 | Tl8P8Po24 | 34.539 | 31 | −503358.69449 | −0.390 | 0.0012 |
| Our DFT code | r2scan+rvv10 | 500 | Tl8P8Po24 | 34.539 | 31 | −503358.70325 | −0.245 | 0.0019 |
| Our DFT code | r2scan+rvv10 | 500 | Tl8P8Po24 | 34.539 | 31 | −503358.70495 | −0.259 | 0.0015 |
| Our DFT code | r2scan+rvv10 | 500 | Tl8P8Po24 | 34.197 | 31 | −503358.72703 | 0.011 | 0.0013 |
| Our DFT code | r2scan+rvv10 | 500 | Tl8P8Po24 | 34.197 | 31 | −503358.72846 | −0.008 | 0.0015 |
| Our DFT code | r2scan+rvv10 | 500 | Tl8P8Po24 | 34.191 | 31 | −503358.73191 | −0.001 | 0.0006 |
| Our DFT code | r2scan+rvv10 | 500 | Tl8P8Po24 | 34.172 | 31 | −503358.70217 | −0.062 | 0.0013 |
| Our DFT code | r2scan+rvv10 | 500 | Tl8P8Po24 | 34.155 | 31 | −503358.71434 | 0.003 | 0.0017 |
| Our DFT code | r2scan+rvv10 | 500 | Tl8P8Po24 | 34.158 | 31 | −503358.71450 | −0.001 | 0.0012 |
| Our DFT code | r2scan+rvv10 | 500 | Tl8P8Po24 | 34.113 | 31 | −503358.62870 | −0.044 | 0.0009 |
| Our DFT code | r2scan+rvv10 | 500 | Tl8P8Po24 | 34.060 | 31 | −503358.62966 | −0.001 | 0.0018 |
| Our DFT code | r2scan+rvv10 | 500 | Tl8P8Po24 | 33.962 | 31 | −503358.44609 | 0.023 | 0.0011 |
| Our DFT code | r2scan+rvv10 | 500 | Tl8P8Po24 | 33.985 | 31 | −503358.44748 | −0.005 | 0.0012 |
| Our DFT code | r2scan+rvv10 | 500 | Tl8P8Po24 | 33.982 | 31 | −503358.44751 | −0.000 | 0.0016 |
| Our DFT code | r2scan+rvv10 | 500 | Tl8P8Po24 | 33.904 | 31 | −503358.51247 | 0.350 | 0.0008 |
| Our DFT code | r2scan+rvv10 | 500 | Tl8P8Po24 | 34.346 | 31 | −503358.54292 | −0.058 | 0.0009 |
| Our DFT code | r2scan+rvv10 | 500 | Tl8P8Po24 | 34.310 | 31 | −503358.54460 | −0.010 | 0.0020 |
| Our DFT code | r2scan+rvv10 | 500 | Tl8P8Po24 | 34.303 | 31 | −503358.54538 | 0.004 | 0.0016 |
| Our DFT code | r2scan+rvv10 | 500 | Tl8P8Po24 | 34.306 | 31 | −503358.54540 | 0.002 | 0.0006 |
